# A search for the first reaction for S192: CaSm5Po4P3

Its self-consistent runs, the preliminary ones and those for corrections included. Energies and band edges depend on the program, functional, cutoff and k-points. More runs aren't shown, and the results use them. VASP's pressures are less well converged than its energies
| Program | Functional | Cutoff (eV) | Cell | Å³/atom | k-points | Energy (eV) | Pressure (GPa) | Largest force (eV/Å) |
| --- | --- | --- | --- | --- | --- | --- | --- | --- |
| VASP | r2scan+rvv10 (spin) | 500 | P4W12 | 14.537 | 8 | −674.94321 |  | 0.2561 |
| VASP | r2scan+rvv10 | 600 | P4W12 | 14.444 | 9 | −675.11595 | 0.007 | 0.0171 |
| VASP | r2scan+rvv10 (spin) | 500 | P4W12 | 14.444 | 28 | −674.98344 |  | 0.0861 |
| VASP | r2scan+rvv10 | 500 | P4W12 | 14.444 | 28 | −674.98343 |  | 0.0938 |
| VASP | r2scan+rvv10 | 600 | P4W12 | 14.444 | 34 | −675.09323 | 0.022 | 0.0949 |
| VASP | r2scan+rvv10 (spin) | 500 | W1P1 | 14.499 | 28 | −62.85268 |  | 0.0000 |
| VASP | r2scan+rvv10 | 600 | W1P1 | 14.359 | 60 | −62.87665 | 0.176 | 0.0000 |
| VASP | r2scan+rvv10 (spin) | 500 | W1P1 | 14.359 | 133 | −62.86795 |  | 0.0000 |
| VASP | r2scan+rvv10 | 500 | W1P1 | 14.359 | 133 | −62.86795 |  | 0.0000 |
| VASP | r2scan+rvv10 | 600 | W1P1 | 14.359 | 297 | −62.88118 | 0.140 | 0.0000 |
